# A search for the first reaction for F1-1: Li4MgN2O8

Its self-consistent runs, the preliminary ones and those for corrections included. Energies and band edges depend on the cutoff and k-points, and different programs and functionals share no zero
| Program | Functional | Cutoff (eV) | Cell | Å³/atom | k-points | Energy (eV) | Pressure (GPa) | Largest force (eV/Å) |
| --- | --- | --- | --- | --- | --- | --- | --- | --- |
| VASP | r2scan+rvv10 (spin) | 500 | Li2O1 | 7.961 | 16 | −19.90133 |  | 0.0000 |
| VASP | r2scan+rvv10 | 600 | Li2O1 | 7.968 | 10 | −19.90801 | 0.002 | 0.0000 |
| VASP | r2scan+rvv10 | 600 | Li2O1 | 7.968 | 35 | −19.90823 | 0.003 | 0.0000 |
| VASP | r2scan+rvv10 (spin) | 500 | Mg1O1 | 9.263 | 16 | −15.89598 |  | 0.0000 |
| VASP | r2scan+rvv10 | 600 | Mg1O1 | 9.173 | 16 | −15.89379 | 0.041 | 0.0000 |
| VASP | r2scan+rvv10 | 600 | Mg1O1 | 9.173 | 47 | −15.89402 | 0.042 | 0.0000 |
| VASP | r2scan+rvv10 (spin) | 500 | Li2N2O6 | 9.478 | 13 | −71.46909 |  | 0.1418 |
| VASP | r2scan+rvv10 | 600 | Li2N2O6 | 9.217 | 10 | −71.52427 | 0.032 | 0.0061 |
| VASP | r2scan+rvv10 | 600 | Li2N2O6 | 9.217 | 32 | −71.52429 | −0.193 | 0.0062 |
| VASP | r2scan+rvv10 | 600 | O1H2 | 650.000 | 1 | −15.06425 | −0.002 | 0.0013 |
| VASP | r2scan+rvv10 | 600 | O1H2 | 650.000 | 1 | −15.06427 | −0.002 | 0.0012 |
| VASP | r2scan+rvv10 (spin) | 500 | H24O12 | 7.553 | 6 | −189.25167 |  | 0.1471 |
| VASP | r2scan+rvv10 | 600 | H24O12 | 7.623 | 6 | −189.36414 | 0.038 | 0.0126 |
| VASP | r2scan+rvv10 | 600 | H24O12 | 7.623 | 16 | −189.36403 | −0.232 | 0.0126 |
| VASP | r2scan+rvv10 (spin) | 500 | H24O12 | 7.799 | 6 | −189.14530 |  | 0.1302 |
| VASP | r2scan+rvv10 | 600 | H24O12 | 7.701 | 6 | −189.29032 | 0.011 | 0.0062 |
| VASP | r2scan+rvv10 | 600 | H24O12 | 7.701 | 18 | −189.29003 | −0.193 | 0.0065 |
| VASP | r2scan+rvv10 (spin) | 500 | H8O4 | 6.227 | 12 | −63.04217 |  | 0.1829 |
| VASP | r2scan+rvv10 | 600 | H8O4 | 6.064 | 12 | −63.09340 | 0.126 | 0.0226 |
| VASP | r2scan+rvv10 | 600 | H8O4 | 6.064 | 40 | −63.09294 | −0.169 | 0.0225 |
| VASP | r2scan+rvv10 (spin) | 500 | Li2H2O2 | 8.677 | 24 | −36.40475 |  | 0.0929 |
| VASP | r2scan+rvv10 | 600 | Li2H2O2 | 8.540 | 18 | −36.43563 | 0.026 | 0.0315 |
| VASP | r2scan+rvv10 | 600 | Li2H2O2 | 8.540 | 75 | −36.43565 | −0.125 | 0.0320 |

Further known sources of error: forms, sites, paths or phases that the search missed.
